# Local structure and the atoms' vibrations: Sr3V5F26, polymorph S8

The nominal charges in Sr3V5F26 are Sr +2, V +4 and F -1.

Local structure and the atoms' vibrations of polymorph S8: near contacts, from the learned potential's harmonic phonons
| Pair | Contacts in the primitive cell | Mean length (Å) | Static variance (Å²) | Thermal σ² at 20 K (Å²) | At 300 K | Range of lengths (Å) | Range of σ² at 300 K |
| --- | --- | --- | --- | --- | --- | --- | --- |
| V–F | 30 | 1.844 | 0.0062 | 0.0022 | 0.0028 | 1.720 to 1.989 | 0.0018 to 0.0047 |
| Sr–F from 2.39 Å | 25 | 2.560 | 0.0204 | 0.0054 | 0.0217 | 2.393 to 2.935 | 0.0073 to 0.1133 |
| Sr–F from 3.16 Å | 1 | 3.157 | 0.0000 | 0.0109 | 0.0757 | 3.157 to 3.157 | 0.0757 to 0.0757 |

The atoms' vibrations in S8, where β is the reduced partition function ratio for a nominal isotope one unit heavier than the element's mean mass
| Element | Kinetic energy at 300 K (meV) | Mean force constant (N/m) | 1000 ln β per mass unit at 300 K | At 600 K |
| --- | --- | --- | --- | --- |
| F | 47.86 | 152 | 17.56 | 4.73 |
| V | 51.78 | 596 | 9.68 | 2.65 |
| Sr | 40.26 | 106 | 0.65 | 0.17 |

Limits and warnings
The motion is harmonic, so the peaks are symmetric. These values have no error bar of their own.
The potential has no spins, so magnetic order, its heat capacity and its coupling to the lattice are left out.
In S8 43% of the rms force at 300 K isn't harmonic, so its values at that temperature and above are rough.
No separate long-range electric term is added to the phonons, so the splitting of longitudinal from transverse optical modes is missing at Γ and rough near it.

Wall time and hardware
The phonons, the pair distributions and the neutron spectra together, in the learned potential, for S8 (34 atoms in the cell): 62 s on one H100 and 20 CPU cores, both shared with up to five other calculations.
